# A search for the first reaction for F1-34: BaSrMo3PbO9

Its self-consistent runs, the preliminary ones and those for corrections included. Energies and band edges depend on the cutoff and k-points, and different programs and functionals share no zero
| Program | Functional | Cutoff (eV) | Cell | Å³/atom | k-points | Energy (eV) | Pressure (GPa) | Largest force (eV/Å) |
| --- | --- | --- | --- | --- | --- | --- | --- | --- |
| VASP | r2scan+rvv10 (spin) | 500 | Ba2Mo2O8 | 16.756 | 8 | −187.63380 |  | 0.0390 |
| VASP | r2scan+rvv10 | 600 | Ba2Mo2O8 | 16.477 | 5 | −187.66086 | −0.050 | 0.0133 |
| VASP | r2scan+rvv10 | 600 | Ba2Mo2O8 | 16.477 | 24 | −187.66140 | −0.041 | 0.0127 |
| VASP | r2scan+rvv10 (spin) | 500 | Sr4Mo20O32 | 11.743 | 6 | −919.89858 |  | 0.4016 |
| VASP | r2scan+rvv10 | 600 | Sr4Mo20O32 | 11.549 | 6 | −920.15971 | 0.028 | 0.0379 |
| VASP | r2scan+rvv10 | 600 | Sr4Mo20O32 | 11.549 | 22 | −920.16149 | 0.002 | 0.0405 |
| VASP | r2scan+rvv10 (spin) | 500 | Sr4Mo20O32 | 11.549 | 9 | −920.11505 |  | 0.0566 |
| VASP | r2scan+rvv10 | 500 | Sr4Mo20O32 | 11.549 | 9 | −920.11506 |  | 0.0590 |
| VASP | r2scan+rvv10 | 600 | Sr4Mo20O32 | 11.549 | 14 | −920.16128 | 0.003 | 0.0406 |
| VASP | r2scan+rvv10 (spin) | 500 | Sr2Mo2O8 | 14.609 | 14 | −172.21588 |  | 0.2178 |
| VASP | r2scan+rvv10 | 600 | Sr2Mo2O8 | 14.387 | 8 | −172.25520 | 0.133 | 0.0395 |
| VASP | r2scan+rvv10 | 600 | Sr2Mo2O8 | 14.387 | 44 | −172.25638 | 0.126 | 0.0397 |
| VASP | r2scan+rvv10 (spin) | 500 | Ba4H32O20 | 8.998 | 6 | −413.04293 |  | 0.2040 |
| VASP | r2scan+rvv10 | 600 | Ba4H32O20 | 8.838 | 5 | −413.21013 | −0.006 | 0.0292 |
| VASP | r2scan+rvv10 | 600 | Ba4H32O20 | 8.838 | 16 | −413.21108 | −0.184 | 0.0287 |
| VASP | r2scan+rvv10 (spin) | 500 | Ba1Mo1O3 | 13.188 | 10 | −84.83557 |  | 0.0000 |
| VASP | r2scan+rvv10 (spin) | 600 | Ba1Mo1O3 | 13.086 | 10 | −84.77803 | 0.096 | 0.0000 |
| VASP | r2scan+rvv10 | 500 | Ba1Mo1O3 | 13.086 | 19 | −84.81414 |  | 0.0000 |
| VASP | r2scan+rvv10 (spin) | 500 | Ba1Mo1O3 | 13.086 | 19 | −84.81413 |  | 0.0000 |
| VASP | r2scan+rvv10 (spin) | 500 | Ba1Mo1O3 | 13.086 | 19 | −84.74367 |  | 0.0000 |
| VASP | r2scan+rvv10 (spin) | 500 | Ba2Mo2O6 | 13.086 | 11 | −169.71261 |  | 0.0000 |
| VASP | r2scan+rvv10 (spin) | 500 | Ba2Mo2O6 | 13.086 | 24 | −169.69037 |  | 0.0000 |
| VASP | r2scan+rvv10 (spin) | 500 | Ba2Mo2O6 | 13.086 | 24 | −169.80916 |  | 0.0000 |
| VASP | r2scan+rvv10 (spin) | 500 | Ba1Mo1O3 | 13.084 | 24 | −84.77354 |  | 0.0000 |
| VASP | r2scan+rvv10 (spin) | 500 | Ba1Mo1O3 | 13.086 | 14 | −84.78711 |  | 0.0000 |
| VASP | r2scan+rvv10 (spin) | 500 | Ba1Mo1O3 | 13.084 | 24 | −84.76940 |  | 0.0000 |
| VASP | r2scan+rvv10 (spin) | 500 | Ba1Mo1O3 | 13.084 | 23 | −84.77605 |  | 0.0000 |
| VASP | r2scan+rvv10 (spin) | 500 | Ba1Mo1O3 | 13.084 | 23 | −84.77604 |  | 0.0000 |
| VASP | r2scan+rvv10 (spin) | 500 | Ba1Mo1O3 | 13.084 | 23 | −84.77490 |  | 0.0000 |
| VASP | r2scan+rvv10 (spin) | 500 | Ba2Mo2O6 | 13.084 | 13 | −169.70686 |  | 0.0000 |
| VASP | r2scan+rvv10 (spin) | 500 | Ba2Mo2O6 | 13.084 | 13 | −169.70173 |  | 0.0000 |
| VASP | r2scan+rvv10 (spin) | 500 | Ba2Mo2O6 | 13.084 | 13 | −169.71607 |  | 0.0000 |
| VASP | r2scan+rvv10 (spin) | 500 | Ba2Mo2O6 | 13.084 | 13 | −169.71349 |  | 0.0000 |
| VASP | r2scan+rvv10 (spin) | 600 | Ba2Mo2O6 | 13.252 | 12 | −169.81773 | −0.062 | 0.0000 |
| VASP | r2scan+rvv10 (spin) | 600 | Ba2Mo2O6 | 13.252 | 48 | −169.78454 | −0.119 | 0.0000 |
| VASP | r2scan+rvv10 (spin) | 600 | Ba2Mo2O6 | 13.219 | 48 | −169.80705 | −0.060 | 0.0000 |
| VASP | r2scan+rvv10 (spin) | 500 | Sr2H8O6 | 9.359 | 16 | −127.68235 |  | 0.4671 |
| VASP | r2scan+rvv10 | 600 | Sr2H8O6 | 9.160 | 11 | −127.77888 | 0.011 | 0.0186 |
| VASP | r2scan+rvv10 | 600 | Sr2H8O6 | 9.160 | 52 | −127.77915 | −0.117 | 0.0182 |
| VASP | r2scan+rvv10 (spin) | 500 | Sr2H8O6 | 9.325 | 12 | −127.72905 |  | 0.1914 |
| VASP | r2scan+rvv10 | 600 | Sr2H8O6 | 9.164 | 10 | −127.77882 | 0.001 | 0.0170 |
| VASP | r2scan+rvv10 | 600 | Sr2H8O6 | 9.164 | 36 | −127.77912 | −0.116 | 0.0172 |
| VASP | r2scan+rvv10 (spin) | 500 | Ba3Sr1Mo4O16 | 16.220 | 10 | −367.44227 |  | 0.1132 |
| VASP | r2scan+rvv10 | 600 | Ba3Sr1Mo4O16 | 15.952 | 7 | −367.50173 | −0.049 | 0.0254 |
| VASP | r2scan+rvv10 | 600 | Ba3Sr1Mo4O16 | 15.952 | 36 | −367.50181 | −0.061 | 0.0257 |
